# A search for the easiest sulfiding for F2-1: CaCu5P4O16

Its self-consistent runs, the preliminary ones and those for corrections included. Energies and band edges depend on the cutoff and k-points, and different programs and functionals share no zero
| Program | Functional | Cutoff (eV) | Cell | Å³/atom | k-points | Energy (eV) | Pressure (GPa) | Largest force (eV/Å) |
| --- | --- | --- | --- | --- | --- | --- | --- | --- |
| VASP | r2scan+rvv10 (spin) | 500 | Cu3P2O8 | 10.890 | 26 | −117.58937 |  | 0.5190 |
| VASP | r2scan+rvv10 (spin) | 600 | Cu3P2O8 | 10.670 | 26 | −117.64246 | −0.038 | 0.0138 |
| VASP | r2scan+rvv10 (spin) | 600 | Cu3P2O8 | 10.670 | 76 | −117.64260 | −0.022 | 0.0144 |
| VASP | r2scan+rvv10 | 500 | Cu3P2O8 | 10.670 | 38 | −116.55848 |  | 0.3658 |
| VASP | r2scan+rvv10 (spin) | 500 | Cu3P2O8 | 10.670 | 38 | −117.64516 |  | 0.0185 |
| VASP | r2scan+rvv10 (spin) | 500 | Cu3P2O8 | 10.670 | 38 | −117.66843 |  | 0.0794 |
| VASP | r2scan+rvv10 (spin) | 500 | Cu6P4O16 | 10.670 | 22 | −235.34222 |  | 0.0918 |
| VASP | r2scan+rvv10 (spin) | 500 | Cu3P2O8 | 10.670 | 42 | −117.64555 |  | 0.0187 |
| VASP | r2scan+rvv10 (spin) | 500 | Cu6P4O16 | 10.670 | 20 | −235.30884 |  | 0.0985 |
| VASP | r2scan+rvv10 (spin) | 500 | Cu3P2O8 | 10.670 | 38 | −117.64598 |  | 0.0170 |
| VASP | r2scan+rvv10 (spin) | 600 | Cu3P2O8 | 10.670 | 76 | −117.66611 | 0.011 | 0.0824 |
| VASP | r2scan+rvv10 (spin) | 500 | Ca6Cu6P8O32 | 12.328 | 5 | −516.67561 |  | 0.5607 |
| VASP | r2scan+rvv10 (spin) | 600 | Ca6Cu6P8O32 | 12.021 | 4 | −516.92029 | 0.100 | 0.0188 |
| VASP | r2scan+rvv10 | 500 | Ca6Cu6P8O32 | 12.021 | 5 | −514.37500 |  | 0.4960 |
| VASP | r2scan+rvv10 (spin) | 500 | Ca6Cu6P8O32 | 12.021 | 5 | −516.86727 |  | 0.0380 |
| VASP | r2scan+rvv10 (spin) | 500 | Ca6Cu6P8O32 | 12.021 | 5 | −516.92081 |  | 0.1160 |
| VASP | r2scan+rvv10 (spin) | 500 | Ca6Cu6P8O32 | 12.021 | 5 | −516.86555 |  | 0.0350 |
| VASP | r2scan+rvv10 (spin) | 600 | Ca6Cu6P8O32 | 12.021 | 14 | −516.97612 | −0.027 | 0.1096 |
| VASP | r2scan+rvv10 (spin) | 500 | O10P2Cu5 | 11.495 | 14 | −153.10725 |  | 0.5840 |
| VASP | r2scan+rvv10 (spin) | 600 | O10P2Cu5 | 11.125 | 14 | −153.20528 | −0.020 | 0.0248 |
| VASP | r2scan+rvv10 (spin) | 600 | O10P2Cu5 | 11.125 | 76 | −153.20523 | −0.021 | 0.0242 |
| VASP | r2scan+rvv10 | 500 | O10P2Cu5 | 11.125 | 31 | −152.05312 |  | 0.3846 |
| VASP | r2scan+rvv10 (spin) | 500 | O10P2Cu5 | 11.125 | 31 | −153.21377 |  | 0.0293 |
| VASP | r2scan+rvv10 (spin) | 500 | O10P2Cu5 | 11.125 | 31 | −153.28994 |  | 0.1359 |
| VASP | r2scan+rvv10 (spin) | 500 | O10P2Cu5 | 11.125 | 31 | −153.28667 |  | 0.2342 |
| VASP | r2scan+rvv10 (spin) | 500 | O10P2Cu5 | 11.125 | 31 | −153.32194 |  | 0.2050 |
| VASP | r2scan+rvv10 (spin) | 500 | O10P2Cu5 | 11.125 | 31 | −153.25912 |  | 0.1609 |
| VASP | r2scan+rvv10 (spin) | 500 | O20P4Cu10 | 11.125 | 16 | −306.66279 |  | 0.1964 |
| VASP | r2scan+rvv10 (spin) | 500 | O10P2Cu5 | 11.125 | 31 | −153.21227 |  | 0.0300 |
| VASP | r2scan+rvv10 (spin) | 600 | O10P2Cu5 | 11.100 | 10 | −153.32504 | −0.001 | 0.0166 |
| VASP | r2scan+rvv10 (spin) | 600 | O20P4Cu10 | 11.126 | 5 | −306.67096 | 0.039 | 0.0144 |
| VASP | r2scan+rvv10 (spin) | 500 | Ca4Cu4P8O28 | 11.849 | 6 | −429.49729 |  | 0.3191 |
| VASP | r2scan+rvv10 (spin) | 600 | Ca4Cu4P8O28 | 11.529 | 4 | −429.68714 | 0.140 | 0.0249 |
| VASP | r2scan+rvv10 | 500 | Ca4Cu4P8O28 | 11.529 | 6 | −427.51275 |  | 0.2536 |
| VASP | r2scan+rvv10 (spin) | 500 | Ca4Cu4P8O28 | 11.529 | 6 | −429.62881 |  | 0.0403 |
| VASP | r2scan+rvv10 (spin) | 500 | Ca4Cu4P8O28 | 11.529 | 6 | −429.62959 |  | 0.0361 |
| VASP | r2scan+rvv10 (spin) | 500 | Ca4Cu4P8O28 | 11.529 | 6 | −429.63223 |  | 0.0359 |
| VASP | r2scan+rvv10 (spin) | 600 | Ca4Cu4P8O28 | 11.529 | 17 | −429.69201 | 0.072 | 0.0276 |
| VASP | r2scan+rvv10 | 600 | S1H2 | 650.000 | 1 | −14.82476 | −0.001 | 0.0001 |
| VASP | r2scan+rvv10 | 600 | S1H2 | 650.000 | 1 | −14.82476 | −0.001 | 0.0002 |
| VASP | r2scan+rvv10 | 600 | O1H2 | 650.000 | 1 | −15.06425 | −0.002 | 0.0013 |
| VASP | r2scan+rvv10 | 600 | O1H2 | 650.000 | 1 | −15.06426 | −0.002 | 0.0012 |
| VASP | r2scan+rvv10 (spin) | 500 | Cu6S4 | 15.237 | 9 | −97.33141 |  | 0.0318 |
| VASP | r2scan+rvv10 (spin) | 600 | Cu6S4 | 15.078 | 12 | −97.33013 | 0.015 | 0.0137 |
| VASP | r2scan+rvv10 | 500 | Cu6S4 | 15.078 | 27 | −97.31460 |  | 0.0465 |
| VASP | r2scan+rvv10 (spin) | 500 | Cu6S4 | 15.078 | 27 | −97.34802 |  | 0.0184 |
| VASP | r2scan+rvv10 (spin) | 500 | Cu6S4 | 15.078 | 27 | −97.31560 |  | 0.0458 |
| VASP | r2scan+rvv10 (spin) | 500 | Cu12S8 | 15.078 | 18 | −194.64614 |  | 0.0406 |
| VASP | r2scan+rvv10 (spin) | 500 | Cu6S4 | 15.078 | 30 | −97.34825 |  | 0.0209 |
| VASP | r2scan+rvv10 (spin) | 500 | Cu12S8 | 15.078 | 18 | −194.66854 |  | 0.0250 |
| VASP | r2scan+rvv10 (spin) | 500 | Cu12S8 | 15.078 | 24 | −194.63474 |  | 0.0507 |
| VASP | r2scan+rvv10 (spin) | 500 | Cu6S4 | 15.078 | 33 | −97.34864 |  | 0.0198 |
| VASP | r2scan+rvv10 (spin) | 500 | Cu6S4 | 15.075 | 16 | −97.34272 |  | 0.1062 |
| VASP | r2scan+rvv10 (spin) | 500 | Cu6S4 | 15.078 | 12 | −97.35792 |  | 0.0231 |
| VASP | r2scan+rvv10 (spin) | 500 | Cu6S4 | 15.075 | 16 | −97.34865 |  | 0.1549 |
| VASP | r2scan+rvv10 (spin) | 500 | Cu6S4 | 15.075 | 16 | −97.31817 |  | 0.1334 |
| VASP | r2scan+rvv10 (spin) | 500 | Cu6S4 | 15.075 | 16 | −97.32238 |  | 0.1846 |
| VASP | r2scan+rvv10 (spin) | 600 | Cu6S4 | 15.078 | 42 | −97.32823 | 0.049 | 0.0185 |
| VASP | r2scan+rvv10 (spin) | 500 | Ca2S2O8 | 12.693 | 12 | −114.36568 |  | 0.0663 |
| VASP | r2scan+rvv10 | 600 | Ca2S2O8 | 12.461 | 12 | −114.44794 | 0.017 | 0.0022 |
| VASP | r2scan+rvv10 | 600 | Ca2S2O8 | 12.461 | 32 | −114.44789 | −0.068 | 0.0020 |
| VASP | r2scan+rvv10 (spin) | 500 | Cu4P4O14 | 11.213 | 9 | −198.84611 |  | 0.5648 |
| VASP | r2scan+rvv10 (spin) | 600 | Cu4P4O14 | 10.933 | 9 | −198.95112 | 0.016 | 0.0327 |
| VASP | r2scan+rvv10 (spin) | 600 | Cu4P4O14 | 10.933 | 34 | −198.95137 | 0.008 | 0.0327 |
| VASP | r2scan+rvv10 | 500 | Cu4P4O14 | 10.933 | 16 | −197.28382 |  | 0.3610 |
| VASP | r2scan+rvv10 (spin) | 500 | Cu4P4O14 | 10.933 | 16 | −198.93704 |  | 0.0329 |
| VASP | r2scan+rvv10 (spin) | 500 | Cu4P4O14 | 10.933 | 16 | −199.01362 |  | 0.0796 |
| VASP | r2scan+rvv10 (spin) | 500 | Cu4P4O14 | 10.933 | 16 | −198.96938 |  | 0.0320 |
| VASP | r2scan+rvv10 (spin) | 500 | Cu4P4O14 | 10.933 | 16 | −198.97617 |  | 0.0905 |
| VASP | r2scan+rvv10 (spin) | 600 | Cu4P4O14 | 10.933 | 32 | −199.02778 | 0.022 | 0.0741 |
| VASP | r2scan+rvv10 (spin) | 500 | Ca4S4O16 | 11.866 | 10 | −228.58282 |  | 0.1379 |
| VASP | r2scan+rvv10 | 600 | Ca4S4O16 | 11.641 | 6 | −228.72904 | 0.054 | 0.0092 |
| VASP | r2scan+rvv10 | 600 | Ca4S4O16 | 11.641 | 26 | −228.72917 | −0.030 | 0.0096 |
| VASP | r2scan+rvv10 (spin) | 500 | Cu2P2O7 | 11.208 | 14 | −99.36940 |  | 0.5678 |
| VASP | r2scan+rvv10 (spin) | 600 | Cu2P2O7 | 10.820 | 14 | −99.45786 | −0.041 | 0.0311 |
| VASP | r2scan+rvv10 (spin) | 600 | Cu2P2O7 | 10.820 | 64 | −99.45828 | −0.041 | 0.0322 |
| VASP | r2scan+rvv10 | 500 | Cu2P2O7 | 10.820 | 27 | −98.61809 |  | 0.4004 |
| VASP | r2scan+rvv10 (spin) | 500 | Cu2P2O7 | 10.820 | 27 | −99.45134 |  | 0.0449 |
| VASP | r2scan+rvv10 (spin) | 500 | Cu2P2O7 | 10.820 | 27 | −99.47166 |  | 0.1376 |
| VASP | r2scan+rvv10 (spin) | 500 | Cu4P4O14 | 10.820 | 16 | −198.94783 |  | 0.0541 |
| VASP | r2scan+rvv10 (spin) | 500 | Cu2P2O7 | 10.820 | 32 | −99.45158 |  | 0.0448 |
| VASP | r2scan+rvv10 (spin) | 500 | Cu4P4O14 | 10.820 | 16 | −198.95001 |  | 0.1358 |
| VASP | r2scan+rvv10 (spin) | 500 | Cu2P2O7 | 10.820 | 32 | −99.45221 |  | 0.0450 |
| VASP | r2scan+rvv10 (spin) | 500 | Cu4P4O14 | 10.820 | 16 | −198.99191 |  | 0.1282 |
| VASP | r2scan+rvv10 (spin) | 600 | Cu4P4O14 | 10.820 | 32 | −198.99452 | −0.053 | 0.1184 |
